# Thermal expansion and heat capacity: Ra2HoIn2I13, polymorph S2

The nominal charges in Ra2HoIn2I13 are Ra +2, Ho +3, In +3 and I -1.

Thermal expansion and heat capacity of polymorph S2, from harmonic phonons in PET-MAD
| At 300 K | Value | Error bar | The bar covers |
| --- | --- | --- | --- |
| Volume expansion, first order (10⁻⁶/K) | 146.7 | ±40.4 | supercell, mesh and strain; the two theories |
| Volume expansion, quasi-harmonic over volume (10⁻⁶/K) | 106.6 | ±54.5 | the two theories; the fit's range |
| Grüneisen parameter, αBV/Cv | 1.07 | ±0.29 | supercell, mesh and strain; the two theories |
| Cp (J/(K mol of atoms)) | 26.08 | ±0.81 | supercell, mesh and strain; the expansion's bar |
| Vibrational entropy (J/(K mol of atoms)) | 58.67 | ±0.01 | supercell, mesh and strain |
| Static bulk modulus (GPa) | 6.1 | ±0.1 | supercell, mesh and strain |
| Bulk modulus, quasi-harmonic over volume (GPa) | 5.5 | ±1.9 | the fit's range |
| Cp (J/(g K)) | 0.188 | ±0.006 | supercell, mesh and strain; the expansion's bar |
| Debye temperature of the hot limit, from the mean square frequency (K) | 158 | not calculated | nothing |

Linear expansion of S2 at 300 K, to first order (10⁻⁶/K)
| Run | Along a | Along b | Along c | Least principal value | Middle | Greatest |
| --- | --- | --- | --- | --- | --- | --- |
| Main | 62.0 | 60.4 | 46.0 | 10.5 | 59.2 | 77.0 |
| Repeated with other settings | 65.9 | 61.1 | 51.1 | 0.4 | 51.0 | 90.5 |

Against temperature
| T (K) | Volume expansion, first order (10⁻⁶/K) | Volume expansion, quasi-harmonic over volume (10⁻⁶/K) | Cp, first order (J/(g K)) | Bulk modulus, quasi-harmonic over volume (GPa) |
| --- | --- | --- | --- | --- |
| 100 | 141.9 | 106.3 | 0.165 | 5.9 |
| 200 | 145.9 | 108.4 | 0.182 | 5.7 |
| 300 | 146.7 | 106.6 | 0.188 | 5.5 |

Sources of the error bar on the first-order volume expansion of S2, added in quadrature
| Source | Arithmetic | Change (10⁻⁶/K) |
| --- | --- | --- |
| supercell, mesh and strain | 141.96 − 146.67 | −4.71 |
| the two theories | 106.57 − 146.67 | −40.10 |

Limits and warnings
No bar covers anharmonicity beyond the quasi-harmonic level or the functional's error.
For these phonons DFT's structure of S2 was relaxed afresh in PET-MAD, which changed it by 5.4% in volume and up to 0.70 Å in an atom's place. The phonons are those of the result, which can differ from the search's structure too.
In S2 40% of the rms force at 300 K isn't harmonic, so its values at that temperature and above are rough.
No separate long-range electric term is added to the phonons, so the splitting of longitudinal from transverse optical modes is missing at Γ and rough near it.
Values above room temperature assume that the phase survives.

Potential
The potential here is PET-MAD (pet-mad-s v1.6.0), an open one that learned r²SCAN and covers these elements. It has no spin–orbit coupling, and no bar covers that. Ra is given a mass of 226.03, and the heat and damage of radioactive decay are left out.

Wall time and hardware
The relaxation and the phonons at rest, under strain and at each volume, with their tests, in PET-MAD, for S2 (36 atoms in the cell): 591 s on 60 CPU cores, of which the potential used 32.
